# Powder patterns and thermal motion: Mg2SbP3O12, polymorph S4

DFT here is VASP in r²SCAN+rVV10.

The nominal charges in Mg2SbP3O12 are Mg +2, Sb +5, P +5 and O -2.

Conventional cell of polymorph S4 at 300 K, from DFT's static cell and the learned potential's expansion by zero-point and thermal motion together
| Space group | a (Å) | b | c | α (°) | β | γ |
| --- | --- | --- | --- | --- | --- | --- |
| P1 | 4.914 | 8.420 | 12.540 | 103.0 | 101.2 | 90.0 |

Its highest X-ray peaks from 2θ = 3.1° to 70°, simulated for a wavelength of 1.5406 Å and lines 0.12° wide, each given by the reflection that adds the most at its top, and how far the learned potential's own cell would shift that
| h k l | d (Å) | 2θ (°) | Peak's height (highest = 100) | Shift in 2θ (°) |
| --- | --- | --- | --- | --- |
| 0 0 1 | 11.975 | 7.38 | 100 | −0.02 |
| 0 0 2 | 5.988 | 14.78 | 66 | −0.04 |
| 1 1 −2 | 3.920 | 22.67 | 54 | 0.01 |
| 0 2 1 | 3.632 | 24.49 | 29 | −0.01 |
| 1 1 −3 | 3.364 | 26.48 | 33 | −0.01 |
| 1 3 −1 | 2.424 | 37.06 | 22 | 0.04 |

Mean square displacements in S4 at 300 K, in the learned potential (Å²)
| O | Mg | P | Sb |
| --- | --- | --- | --- |
| 0.0093 | 0.0072 | 0.0055 | 0.0045 |

Limits and warnings
Texture, absorption, anomalous scattering and diffuse scattering are left out.
For Mg in S4 50% of the rms force isn't harmonic at 600 K, so that element's motion is rough from there.
No separate long-range electric term is added to the phonons, so the splitting of longitudinal from transverse optical modes is missing at Γ and rough near it.
